# Inelastic neutron scattering: Sr3V5F26, polymorph S1

The nominal charges in Sr3V5F26 are Sr +2, V +4 and F -1.

Inelastic neutron scattering of polymorph S1: peaks of a powder's coherent one-phonon spectrum at 20 K, from the learned potential's phonons, averaged over Q from 2 to 10 1/Å
A peak is a bin, 1.27 meV wide, that stands over three combined standard errors above the dip between it and any higher one. The search starts after the first bin that lies wholly above 0.1 THz, and at most the ten highest are listed.
| Energy (meV) | THz | S (fm² per meV and atom) | Standard error of S over ten batches of directions |
| --- | --- | --- | --- |
| 7.0 | 1.69 | 0.1863 | ±0.0032 |
| 9.6 | 2.31 | 0.1677 | ±0.0025 |
| 15.9 | 3.85 | 0.1322 | ±0.0019 |
| 22.3 | 5.39 | 0.0704 | ±0.0008 |
| 27.4 | 6.62 | 0.0616 | ±0.0012 |
| 29.9 | 7.24 | 0.0553 | ±0.0005 |
| 37.6 | 9.09 | 0.0664 | ±0.0007 |
| 46.5 | 11.25 | 0.0270 | ±0.0003 |
| 64.3 | 15.56 | 0.0337 | ±0.0005 |
| 83.5 | 20.18 | 0.0188 | ±0.0002 |

Limits and warnings
The bars cover the sampling alone. Incoherent scattering, absorption, scattering by several phonons and the modes' widths are left out, as is which Q and E an instrument can reach.
In S1 43% of the rms force at 600 K isn't harmonic, so its values at that temperature and above are rough.
No separate long-range electric term is added to the phonons, so the splitting of longitudinal from transverse optical modes is missing at Γ and rough near it.
The potential has no spins, and magnetic scattering is left out.

Wall time and hardware
The phonons, the pair distributions and the neutron spectra together, in the learned potential, for S1 (34 atoms in the cell): 18 s on one H100 and 20 CPU cores, both shared with up to five other calculations.
